# Searches of neighbouring compositions: Er3Al4O4F13

DFT here is VASP in r²SCAN+rVV10. “The potential” is a learned interatomic potential.

Er2OF4, as DFT relaxed it:
C2/c; a 12.115, b 5.166, c 5.587, α 90.0, β 100.7, γ 90.0
Er 8f 0.108 0.789 0.077
O 4e 0.000 0.947 0.750
F 8f 0.085 0.603 0.424
F 8f 0.222 0.075 0.325
Er has 8 O/F at 2.19–2.52 Å.

The relaxation of Er2OF4 on the coarser k-mesh, printed by the script:
step   energy/eV  volume/Å³  force/(eV/Å)  pressure/GPa  cycles
   1   -231.1594    175.896        0.0898        -3.405      10
   2  -231.20426     171.51        0.0102         0.132      11
   3  -231.20444    171.632        0.0033         0.329      17
   4  -231.01579    178.704        0.3761        -6.378      12
   5  -231.20426     171.91        0.0146        -0.272      11
   6  -231.20439    171.778        0.0064        -0.033      16

VASP's OSZICAR for Er2OF4, on the final 5×4×4 k-mesh:
       N       E                     dE             d eps       ncg     rms          rms(c)
DAV:   1    -0.231198050269E+03   -0.23120E+03   -0.30333E+00 11248   0.203E+01    0.257E+00
DAV:   2    -0.231207639529E+03   -0.95893E-02   -0.36558E-01 11256   0.502E+00    0.145E+00
DAV:   3    -0.231208439819E+03   -0.80029E-03   -0.10855E-01 11568   0.343E+00    0.784E-01
DAV:   4    -0.231207197579E+03    0.12422E-02   -0.12755E-02 11032   0.106E+00    0.737E-01
DAV:   5    -0.231204701549E+03    0.24960E-02   -0.52698E-03 11744   0.854E-01    0.270E-01
DAV:   6    -0.231204503704E+03    0.19785E-03   -0.67538E-03 11688   0.814E-01    0.252E-01
DAV:   7    -0.231204432446E+03    0.71257E-04   -0.71266E-04 10928   0.234E-01    0.192E-01
DAV:   8    -0.231204369423E+03    0.63024E-04   -0.14853E-04 11672   0.143E-01    0.972E-02
DAV:   9    -0.231204347336E+03    0.22086E-04   -0.30657E-04 11440   0.192E-01    0.412E-02
DAV:  10    -0.231204349002E+03   -0.16662E-05   -0.37221E-05  7896   0.582E-02
   1 F= -.23120435E+03 E0= -.23120435E+03  d E =-.898735E-11

ErAlF6, as DFT relaxed it:
R-3; a 5.102, b 5.102, c 13.816, α 90.0, β 90.0, γ 120.0
Er 3b 0.333 0.667 0.167
Al 3a 0.000 0.000 0.000
F 18f 0.966 0.359 0.257
Er has 6 F at 2.15 Å; Al has 6 F at 1.80 Å.

The relaxation of ErAlF6 on the coarser k-mesh, printed by the script:
step  energy/eV  volume/Å³  force/(eV/Å)  pressure/GPa  cycles
   1  -90.60855    111.843        0.3118        -1.189       8
   2  -90.61741    109.618        0.3126        -1.047      13
   3   -90.6383    104.179        0.0943        -0.652      13
   4  -90.63869    104.531        0.0486         0.406      16
   5  -90.64058     103.43        0.0107         0.132      11
   6  -90.64069    104.012        0.0133        -0.211      10
   7  -90.64078    103.819        0.0003        -0.035      11

VASP's OSZICAR for ErAlF6, on the final 6×6×5 k-mesh:
       N       E                     dE             d eps       ncg     rms          rms(c)
DAV:   1    -0.906489036399E+02   -0.90649E+02   -0.10452E+00 10480   0.147E+01    0.179E+00
DAV:   2    -0.906411210419E+02    0.77826E-02   -0.79335E-02 10984   0.337E+00    0.141E+00
DAV:   3    -0.906407154393E+02    0.40560E-03   -0.18266E-02 11688   0.134E+00    0.637E-01
DAV:   4    -0.906408067901E+02   -0.91351E-04   -0.34927E-03 12288   0.941E-01    0.171E-01
DAV:   5    -0.906406782166E+02    0.12857E-03   -0.59150E-04 11720   0.274E-01    0.370E-02
DAV:   6    -0.906406820386E+02   -0.38220E-05   -0.99671E-05 12016   0.119E-01    0.166E-02
DAV:   7    -0.906406869532E+02   -0.49146E-05   -0.78384E-06  7016   0.349E-02    0.974E-03
DAV:   8    -0.906406872210E+02   -0.26784E-06   -0.16758E-06  5080   0.226E-02
   1 F= -.90640687E+02 E0= -.90640687E+02  d E =-.657125E-30

ErAl2F9, as DFT relaxed it:
P-3; a 4.942, b 4.942, c 13.544, α 90.0, β 90.0, γ 120.0
Er 2d 0.667 0.333 0.671
Al 2d 0.667 0.333 0.150
Al 1a 0.000 0.000 0.000
Al 1b 0.000 0.000 0.500
F 6g 0.666 0.739 0.925
F 6g 0.632 0.606 0.230
F 6g 0.294 0.295 0.422
Er has 6 F at 2.13–2.15 Å; Al has 6 F at 1.80–1.81 Å.

The relaxation of ErAl2F9 on the coarser k-mesh, printed by the script:
step   energy/eV  volume/Å³  force/(eV/Å)  pressure/GPa  cycles
   1  -242.46708    296.287        0.3266        -0.581      12
   2  -242.49733    290.391        0.3216        -0.334      14
   3  -242.52518    283.035        0.0327         0.025      15
   4   -242.5285    286.502         0.035         0.214      13

VASP's OSZICAR for ErAl2F9, on the final 6×6×2 k-mesh:
       N       E                     dE             d eps       ncg     rms          rms(c)
DAV:   1    -0.242549342091E+03   -0.24255E+03   -0.45209E+00  6152   0.196E+01    0.318E+00
DAV:   2    -0.242535733425E+03    0.13609E-01   -0.21850E-01  6328   0.332E+00    0.255E+00
DAV:   3    -0.242531171953E+03    0.45615E-02   -0.69046E-02  6672   0.171E+00    0.646E-01
DAV:   4    -0.242528973915E+03    0.21980E-02   -0.12842E-02  6496   0.101E+00    0.196E-01
DAV:   5    -0.242529160519E+03   -0.18660E-03   -0.52760E-04  6304   0.142E-01    0.362E-02
DAV:   6    -0.242529196867E+03   -0.36348E-04   -0.57083E-05  4968   0.675E-02    0.177E-02
DAV:   7    -0.242529244090E+03   -0.47223E-04   -0.64103E-06  3056   0.433E-02    0.845E-03
DAV:   8    -0.242529235553E+03    0.85368E-05   -0.44230E-06  2888   0.330E-02    0.317E-03
DAV:   9    -0.242529232748E+03    0.28050E-05   -0.22705E-06  2656   0.242E-02
   1 F= -.24252923E+03 E0= -.24252923E+03  d E =-.715037E-16

AlOF, as DFT relaxed it:
Pnma; a 8.972, b 8.478, c 4.804, α 90.0, β 90.0, γ 90.0
Al 8d 0.867 0.927 0.061
Al 4c 0.427 0.250 0.119
O 4c 0.236 0.250 0.043
O 8d 0.986 0.084 0.202
F 8d 0.253 0.939 0.123
F 4c 0.478 0.750 0.208
Al has 4 or 5 O/F at 1.73–1.83 Å.

The relaxation of AlOF on the coarser k-mesh, printed by the script:
step   energy/eV  volume/Å³  force/(eV/Å)  pressure/GPa  cycles
   1  -311.53111    369.629        0.0625        -1.203      11
   2  -311.55223    365.443        0.0059         0.133      11

VASP's OSZICAR for AlOF, on the final 5×3×3 k-mesh:
       N       E                     dE             d eps       ncg     rms          rms(c)
DAV:   1    -0.311635369270E+03   -0.31164E+03   -0.65143E+00  4936   0.175E+01    0.433E+00
DAV:   2    -0.311562637392E+03    0.72732E-01   -0.51541E-01  5024   0.787E+00    0.415E+00
DAV:   3    -0.311554942619E+03    0.76948E-02   -0.10861E-01  5200   0.212E+00    0.311E+00
DAV:   4    -0.311580427556E+03   -0.25485E-01   -0.11348E-01  5184   0.386E+00    0.129E+00
DAV:   5    -0.311553697629E+03    0.26730E-01   -0.36645E-02  5160   0.246E+00    0.696E-01
DAV:   6    -0.311552732280E+03    0.96535E-03   -0.26458E-02  5168   0.104E+00    0.113E-01
DAV:   7    -0.311552775655E+03   -0.43375E-04   -0.10673E-03  4920   0.175E-01    0.841E-02
DAV:   8    -0.311552726975E+03    0.48680E-04   -0.41568E-05  4040   0.526E-02    0.550E-02
DAV:   9    -0.311552691246E+03    0.35729E-04   -0.24343E-04  5064   0.127E-01    0.163E-02
DAV:  10    -0.311552686893E+03    0.43531E-05   -0.16727E-05  2480   0.287E-02
   1 F= -.31155269E+03 E0= -.31155269E+03  d E =-.107088E-26

The lowest states of the two searches for ErAlF6, in the potential:
group  atoms  Å³/atom  meV/atom
R-3        8    13.98       0.0
R-3        8    13.98       0.0
P21/c     16    14.34       0.9
P21/c     16    14.35       0.9
Cmcm      16    10.53       4.0
P-31c     16    13.07       6.7
P-31c     16    13.08       6.7
P21       16    11.76      11.8
P21       16    11.76      11.8
P21       16    11.90      12.5
P-1       16    12.20      13.0
P-1       16    12.20      13.0

The lowest of them:
R-3; a 5.309, b 5.309, c 13.744, α 90.0, β 90.0, γ 120.0
Er 3b 0.333 0.667 0.167
Al 3a 0.000 0.000 0.000
F 18f 0.245 0.945 0.076
Er has 6 F at 2.16 Å; Al has 6 F at 1.80 Å.

The lowest of them:
P-1; a 5.418, b 7.721, c 8.436, α 115.6, β 98.2, γ 100.3
Er 2i 0.620 0.118 0.784
Er 2i 0.901 0.718 0.490
Al 2i 0.257 0.349 0.163
F 2i 0.730 0.126 0.324
F 2i 0.963 0.156 0.675
F 2i 0.770 0.842 0.752
F 2i 0.589 0.848 0.444
F 2i 0.283 0.554 0.119
F 2i 0.062 0.773 0.973
F 2i 0.432 0.536 0.681
F 2i 0.109 0.476 0.360
F 2i 0.603 0.791 0.009
Er has 7 F at 2.13–2.34 Å; Al has 6 F at 1.76–1.91 Å.

The lowest states of the two searches for ErAl2F9, in the potential:
group  atoms  Å³/atom  meV/atom
P-3       24    12.35       0.0
P-3       24    12.34       0.0
R-3       24    12.19       1.5
R-3       24    12.19       1.5
R3        24    12.20       3.3
P21       24    11.31       4.0
C2        24    12.56       5.3
P3        24    11.86       5.6
P3        24    11.86       5.6
C2        24    11.51       6.6
P-1       24    12.47       6.8
P-1       24    12.48       6.8

The lowest of them:
P-3; a 5.023, b 5.023, c 13.560, α 90.0, β 90.0, γ 120.0
Er 2d 0.667 0.333 0.671
Al 2d 0.667 0.333 0.149
Al 1a 0.000 0.000 0.000
Al 1b 0.000 0.000 0.500
F 6g 0.666 0.755 0.926
F 6g 0.616 0.590 0.228
F 6g 0.285 0.293 0.422
Er has 6 F at 2.14–2.17 Å; Al has 6 F at 1.79–1.81 Å.

The lowest states of the two searches for AlOF, in the potential:
group   atoms  Å³/atom  meV/atom
I-42d      12     9.98       0.0
P21/c      12    10.35       6.4
P21/c      12    10.35       6.4
Cc         12    10.15      10.2
P21/c      12    10.48      10.8
P21/c      12    10.47      10.8
Pbca       24     9.70      12.0
Pbca       24     9.70      12.0
P1         12    10.20      12.5
P1         12    10.20      12.5
C2/m       12    10.22      12.6
P41212     12    10.02      13.5

The lowest of them:
I-42d; a 6.724, b 6.724, c 5.301, α 90.0, β 90.0, γ 90.0
Al 8d 0.817 0.250 0.625
O 8d 0.921 0.750 0.625
F 8d 0.250 0.572 0.375
Al has 5 O/F at 1.76–1.84 Å.

The lowest states of the two searches for Er2OF4, in the potential:
group  atoms  Å³/atom  meV/atom
C2/c      14    12.56       0.0
C2/c      14    12.56       0.0
C2/c      14    12.39       8.4
C2/c      14    12.39       8.4
P2/c      28    12.61      13.1
Pnma      28    11.82      25.0
Pnma      28    11.82      25.0
P1        28    12.28      25.5
P1        28    12.61      27.0
P1        28    12.61      27.0
C2/m      14    11.78      28.9
P1        28    12.58      29.2

The lowest of them:
C2/c; a 12.201, b 5.223, c 5.626, α 90.0, β 101.1, γ 90.0
Er 8f 0.108 0.788 0.078
O 4e 0.000 0.949 0.750
F 8f 0.085 0.602 0.424
F 8f 0.221 0.075 0.327
Er has 8 O/F at 2.21–2.54 Å.

The lowest states of the two searches for ErAlO2F2, in the potential:
group  atoms  Å³/atom  meV/atom
P21/c     24    11.86       0.0
P21       12    11.89       0.5
P21       12    11.89       0.5
P21       36    11.91       3.4
P21/c     24    11.93       5.1
P21/c     24    11.91       5.1
P1        24    11.88       6.4
P1        24    11.89       6.5
P21/c     24    11.86       7.6
P-1       24    11.92       8.1
P21/m     12    11.00       8.5
P1        24    11.90       9.1

The lowest of them:
P21/c; a 5.255, b 5.152, c 10.800, α 90.0, β 103.2, γ 90.0
Er 4e 0.732 0.276 0.277
Al 4e 0.398 0.250 0.489
O 4e 0.482 0.990 0.611
O 4e 0.481 0.511 0.385
F 4e 0.077 0.332 0.709
F 4e 0.061 0.242 0.451
Er has 7 O/F at 2.18–2.30 Å; Al has 5 O/F at 1.73–1.87 Å.

The lowest states of the two searches for ErAl2O2F5, in the potential:
group  atoms  Å³/atom  meV/atom
P-1       20    11.14       0.0
P-1       20    11.14       0.0
P-1       20    11.37       0.3
P1        20    12.48      11.9
P1        20    10.79      15.2
P-1       20    11.04      15.7
P-1       20    11.04      15.7
P1        20    12.94      16.8
P1        20    13.53      18.6
P1        30    11.13      19.8
P1        60    11.09      21.9
P1        30    11.06      23.2

The lowest of them:
P-1; a 5.001, b 6.983, c 7.142, α 77.5, β 73.5, γ 70.1
Er 2i 0.813 0.784 0.945
Al 2i 0.563 0.364 0.372
Al 2i 0.025 0.841 0.397
O 2i 0.090 0.876 0.642
O 2i 0.697 0.391 0.578
F 2i 0.469 0.331 0.158
F 2i 0.172 0.507 0.829
F 2i 0.690 0.786 0.491
F 2i 0.033 0.838 0.143
F 2i 0.541 0.069 0.820
Er has 7 O/F at 2.16–2.30 Å; Al has 5 or 6 O/F at 1.75–1.96 Å.

The lowest of them:
P-1; a 6.204, b 6.246, c 8.131, α 102.2, β 104.1, γ 113.0
Er 2i 0.439 0.335 0.758
Er 2i 0.957 0.337 0.259
Al 2i 0.734 0.965 0.748
O 2i 0.695 0.665 0.745
F 2i 0.940 0.949 0.251
F 2i 0.361 0.115 0.487
F 2i 0.334 0.575 0.937
F 2i 0.202 0.707 0.245
F 2i 0.867 0.599 0.433
F 2i 0.579 0.066 0.256
F 2i 0.834 0.100 0.984
Er has 8 O/F at 2.10–2.44 Å; Al has 6 O/F at 1.76–1.91 Å.
